# A comparison of methods: CsZnCuF4 (part 2 of 2)

The nominal charges in CsZnCuF4 are Cs +1, Zn +2, Cu +1 and F -1.

VASP's OUTCAR for polymorph S10, relaxed in r2SCAN+D3(BJ)
  FREE ENERGIE OF THE ION-ELECTRON SYSTEM (eV)
  ---------------------------------------------------
  free  energy   TOTEN  =      -452.57297600 eV
  energy  without entropy=     -452.57297600  energy(sigma->0) =     -452.57297600
 Edisp (eV)   -2.90971
  in kB      -3.22805    -3.75419    -3.56353    -0.01804     0.00944     0.01310
  external pressure =       -3.52 kB  Pullay stress =        0.00 kB
 VOLUME and BASIS-vectors are now :
 -----------------------------------------------------------------------------
  energy-cutoff  :      600.00
  volume of cell :      700.05
      direct lattice vectors                 reciprocal lattice vectors
     4.045199197 -0.000167058  0.000281669     0.247207517 -0.000017139 -0.012966626
     0.000420987  6.278863919 -0.000273038     0.000007829  0.159263698 -0.017975668
     1.445890426  3.110739175 27.561654655    -0.000002526  0.000001578  0.036282246
  length of vectors
     4.045199210  6.278863939 27.774306556     0.247547349  0.160274921  0.036282246

VASP's OUTCAR for polymorph S10, relaxed in r2SCAN+D4
  FREE ENERGIE OF THE ION-ELECTRON SYSTEM (eV)
  ---------------------------------------------------
  free  energy   TOTEN  =      -451.72842948 eV
  energy  without entropy=     -451.72842948  energy(sigma->0) =     -451.72842948
  Edisp (eV):   -2.05298
  in kB      -3.33218    -3.83940    -3.66877    -0.01185     0.00863     0.03886
  external pressure =       -3.61 kB  Pullay stress =        0.00 kB
 VOLUME and BASIS-vectors are now :
 -----------------------------------------------------------------------------
  energy-cutoff  :      600.00
  volume of cell :      703.42
      direct lattice vectors                 reciprocal lattice vectors
     4.050573123 -0.000164802  0.003145582     0.246888837 -0.000016438 -0.013126255
     0.000425386  6.293411758  0.000119978     0.000020416  0.158896666 -0.017964801
     1.467334912  3.119677876 27.594871930    -0.000028143 -0.000000689  0.036240192
  length of vectors
     4.050574348  6.293411774 27.809394431     0.247237531  0.159908990  0.036240203

VASP's OUTCAR for polymorph S10, relaxed in r2SCAN+rVV10
  FREE ENERGIE OF THE ION-ELECTRON SYSTEM (eV)
  ---------------------------------------------------
  free  energy   TOTEN  =      -436.54932245 eV
  energy  without entropy=     -436.54932245  energy(sigma->0) =     -436.54932245
  in kB      -3.42900    -3.91872    -3.83175    -0.03864     0.03012    -0.15228
  external pressure =       -3.73 kB  Pullay stress =        0.00 kB
 VOLUME and BASIS-vectors are now :
 -----------------------------------------------------------------------------
  energy-cutoff  :      600.00
  volume of cell :      696.00
      direct lattice vectors                 reciprocal lattice vectors
     4.039321829  0.000205073 -0.007763469     0.247540486 -0.000009154 -0.013436530
     0.000366186  6.257157819  0.002483435    -0.000042584  0.159824090 -0.017934890
     1.494769358  3.090384846 27.535952655     0.000069795 -0.000014417  0.036313987
  length of vectors
     4.039329295  6.257158323 27.749117149     0.247904886  0.160827242  0.036314057

VASP's OUTCAR for polymorph S5, relaxed in r2SCAN+D3(BJ)
  FREE ENERGIE OF THE ION-ELECTRON SYSTEM (eV)
  ---------------------------------------------------
  free  energy   TOTEN  =      -150.85245012 eV
  energy  without entropy=     -150.85245012  energy(sigma->0) =     -150.85245012
 Edisp (eV)   -0.94983
  in kB      -3.45311    -3.41789    -3.52539     0.00000    -0.00000    -0.23292
  external pressure =       -3.47 kB  Pullay stress =        0.00 kB
 VOLUME and BASIS-vectors are now :
 -----------------------------------------------------------------------------
  energy-cutoff  :      600.00
  volume of cell :      238.05
      direct lattice vectors                 reciprocal lattice vectors
     0.119817882 -0.000000000 -4.060740835    -0.000207952  0.000000000 -0.246266619
     0.000000000 -6.255746472 -0.000000000    -0.053356522 -0.159853025 -0.001574359
    -9.371159159  3.127873236  0.007913191    -0.106713044  0.000000000 -0.003148719
  length of vectors
     4.062508148  6.255746472  9.879386498     0.246266707  0.168530077  0.106759487

VASP's OUTCAR for polymorph S5, relaxed in r2SCAN+D4
  FREE ENERGIE OF THE ION-ELECTRON SYSTEM (eV)
  ---------------------------------------------------
  free  energy   TOTEN  =      -150.57806682 eV
  energy  without entropy=     -150.57806682  energy(sigma->0) =     -150.57806682
  Edisp (eV):   -0.67278
  in kB      -3.21158    -3.16652    -3.17271     0.00000    -0.00000     0.00823
  external pressure =       -3.18 kB  Pullay stress =        0.00 kB
 VOLUME and BASIS-vectors are now :
 -----------------------------------------------------------------------------
  energy-cutoff  :      600.00
  volume of cell :      238.83
      direct lattice vectors                 reciprocal lattice vectors
     0.117476286 -0.000000000 -4.065462734    -0.000061456  0.000000000 -0.245976236
     0.000000000 -6.265060044 -0.000000000    -0.053323843 -0.159615390 -0.001540855
    -9.376736202  3.132530022  0.002342722    -0.106647686  0.000000000 -0.003081709
  length of vectors
     4.067159687  6.265060044  9.886148473     0.245976243  0.168294026  0.106692202

VASP's OUTCAR for polymorph S5, relaxed in r2SCAN+rVV10
  FREE ENERGIE OF THE ION-ELECTRON SYSTEM (eV)
  ---------------------------------------------------
  free  energy   TOTEN  =      -145.50424558 eV
  energy  without entropy=     -145.50424558  energy(sigma->0) =     -145.50424558
  in kB      -4.15823    -3.66061    -3.55809    -0.00000    -0.00000    -0.24336
  external pressure =       -3.79 kB  Pullay stress =        0.00 kB
 VOLUME and BASIS-vectors are now :
 -----------------------------------------------------------------------------
  energy-cutoff  :      600.00
  volume of cell :      236.43
      direct lattice vectors                 reciprocal lattice vectors
     0.086154254 -0.000000000 -4.054755478    -0.001836631  0.000000000 -0.246663020
     0.000000000 -6.226163762 -0.000000000    -0.053388549 -0.160612544 -0.001134384
    -9.366786081  3.113081881  0.069744264    -0.106777098  0.000000000 -0.002268768
  length of vectors
     4.055670665  6.226163762  9.870806682     0.246669858  0.169257240  0.106801198

VASP's OUTCAR for polymorph S49, relaxed in r2SCAN+D3(BJ)
  FREE ENERGIE OF THE ION-ELECTRON SYSTEM (eV)
  ---------------------------------------------------
  free  energy   TOTEN  =      -603.52411988 eV
  energy  without entropy=     -603.52411988  energy(sigma->0) =     -603.52411988
 Edisp (eV)   -3.92567
  in kB      -4.16059    -3.93758    -3.96875    -0.01010    -0.03369    -0.03035
  external pressure =       -4.02 kB  Pullay stress =        0.00 kB
 VOLUME and BASIS-vectors are now :
 -----------------------------------------------------------------------------
  energy-cutoff  :      600.00
  volume of cell :      920.95
      direct lattice vectors                 reciprocal lattice vectors
     6.249003521 -0.002315493  0.004036202     0.160025520 -0.002526167 -0.001458809
     0.192628444 12.198429094  0.006994642     0.000049034  0.081993553 -0.028877857
     0.177341920  4.255842766 12.084011891    -0.000053479 -0.000046617  0.082771176
  length of vectors
     6.249005254 12.199951927 12.812766726     0.160052106  0.086930293  0.082771207

VASP's OUTCAR for polymorph S49, relaxed in r2SCAN+D4
  FREE ENERGIE OF THE ION-ELECTRON SYSTEM (eV)
  ---------------------------------------------------
  free  energy   TOTEN  =      -602.37509795 eV
  energy  without entropy=     -602.37509795  energy(sigma->0) =     -602.37509795
  Edisp (eV):   -2.75153
  in kB      -5.42295    -4.89379    -5.31972     0.00973     0.01888     0.03065
  external pressure =       -5.21 kB  Pullay stress =        0.00 kB
 VOLUME and BASIS-vectors are now :
 -----------------------------------------------------------------------------
  energy-cutoff  :      600.00
  volume of cell :      929.41
      direct lattice vectors                 reciprocal lattice vectors
     6.274396959 -0.004280168  0.009478875     0.159378600 -0.002464745 -0.001598246
     0.189598817 12.258081732  0.003099426     0.000099230  0.081584591 -0.028844493
     0.187264054  4.272541792 12.085223966    -0.000125032 -0.000018990  0.082754325
  length of vectors
     6.274405579 12.259548322 12.819606838     0.159405669  0.086533578  0.082754422

VASP's OUTCAR for polymorph S49, relaxed in r2SCAN+rVV10
  FREE ENERGIE OF THE ION-ELECTRON SYSTEM (eV)
  ---------------------------------------------------
  free  energy   TOTEN  =      -582.13006144 eV
  energy  without entropy=     -582.13006144  energy(sigma->0) =     -582.13006144
  in kB      -3.49200    -3.39681    -3.16574     0.00068     0.06716    -0.05299
  external pressure =       -3.35 kB  Pullay stress =        0.00 kB
 VOLUME and BASIS-vectors are now :
 -----------------------------------------------------------------------------
  energy-cutoff  :      600.00
  volume of cell :      912.52
      direct lattice vectors                 reciprocal lattice vectors
     6.224463769  0.042354467 -0.027181754     0.160657648 -0.001504792 -0.002061063
     0.113842421 12.137944572  0.011921511    -0.000686389  0.082420948 -0.028751098
     0.194494510  4.216312706 12.082285906     0.000362112 -0.000084710  0.082789527
  length of vectors
     6.224667217 12.138484282 12.798310578     0.160677915  0.087294384  0.082790362

VASP's OUTCAR for polymorph S102, relaxed in r2SCAN+D3(BJ)
  FREE ENERGIE OF THE ION-ELECTRON SYSTEM (eV)
  ---------------------------------------------------
  free  energy   TOTEN  =      -603.03302934 eV
  energy  without entropy=     -603.03302934  energy(sigma->0) =     -603.03302934
 Edisp (eV)   -3.83491
  in kB      -4.30758    -4.25110    -4.28626     0.00340    -0.01398    -0.00394
  external pressure =       -4.28 kB  Pullay stress =        0.00 kB
 VOLUME and BASIS-vectors are now :
 -----------------------------------------------------------------------------
  energy-cutoff  :      600.00
  volume of cell :      941.91
      direct lattice vectors                 reciprocal lattice vectors
     9.731871744 -0.029171719 -0.012136727     0.102721157 -0.010592069 -0.001803645
     0.998654604  9.687670871 -0.016370373     0.000304778  0.103186432 -0.003630952
     0.211526056  0.350792392  9.986769178     0.000125335  0.000156271  0.100124340
  length of vectors
     9.731923034  9.739021815  9.995166691     0.103281562  0.103250746  0.100124540

VASP's OUTCAR for polymorph S102, relaxed in r2SCAN+D4
  FREE ENERGIE OF THE ION-ELECTRON SYSTEM (eV)
  ---------------------------------------------------
  free  energy   TOTEN  =      -601.91621795 eV
  energy  without entropy=     -601.91621795  energy(sigma->0) =     -601.91621795
  Edisp (eV):   -2.69386
  in kB      -4.58538    -4.51849    -4.56338    -0.02432    -0.02955    -0.01383
  external pressure =       -4.56 kB  Pullay stress =        0.00 kB
 VOLUME and BASIS-vectors are now :
 -----------------------------------------------------------------------------
  energy-cutoff  :      600.00
  volume of cell :      948.99
      direct lattice vectors                 reciprocal lattice vectors
     9.755820744 -0.051735838 -0.021764160     0.102444329 -0.010327978 -0.001707532
     0.978719198  9.712318792 -0.025993564     0.000537800  0.102898379 -0.003531154
     0.201349401  0.342422995 10.008926452     0.000224159  0.000244773  0.099897932
  length of vectors
     9.755982199  9.761542053 10.016806069     0.102977781  0.102960355  0.099898483

VASP's OUTCAR for polymorph S102, relaxed in r2SCAN+rVV10
  FREE ENERGIE OF THE ION-ELECTRON SYSTEM (eV)
  ---------------------------------------------------
  free  energy   TOTEN  =      -581.58495995 eV
  energy  without entropy=     -581.58495995  energy(sigma->0) =     -581.58495995
  in kB      -4.64119    -4.59084    -4.58648    -0.00078     0.07492     0.00284
  external pressure =       -4.61 kB  Pullay stress =        0.00 kB
 VOLUME and BASIS-vectors are now :
 -----------------------------------------------------------------------------
  energy-cutoff  :      600.00
  volume of cell :      932.79
      direct lattice vectors                 reciprocal lattice vectors
     9.711192420  0.148390262  0.055185428     0.103135095 -0.009322909 -0.003285723
     0.875398512  9.661360994  0.064620213    -0.001576579  0.103656562 -0.001289498
     0.328909270  0.128885879  9.958385126    -0.000561303 -0.000620966  0.100444464
  length of vectors
     9.712482860  9.701154291  9.964648875     0.103607724  0.103676570  0.100447951

VASP's OUTCAR for ZnF2, relaxed in r2SCAN+D3(BJ)
  FREE ENERGIE OF THE ION-ELECTRON SYSTEM (eV)
  ---------------------------------------------------
  free  energy   TOTEN  =       -46.11560284 eV
  energy  without entropy=      -46.11560284  energy(sigma->0) =      -46.11560284
 Edisp (eV)   -0.39239
  in kB      -4.16835    -4.16835    -4.37805     0.00000     0.00000     0.00000
  external pressure =       -4.24 kB  Pullay stress =        0.00 kB
 VOLUME and BASIS-vectors are now :
 -----------------------------------------------------------------------------
  energy-cutoff  :      600.00
  volume of cell :       68.88
      direct lattice vectors                 reciprocal lattice vectors
     0.000000000  0.000000000  3.126181135     0.000000000  0.000000000  0.319879098
     4.693918630  0.000000000  0.000000000     0.213041614  0.000000000  0.000000000
     0.000000000  4.693918630  0.000000000     0.000000000  0.213041614  0.000000000
  length of vectors
     3.126181135  4.693918630  4.693918630     0.319879098  0.213041614  0.213041614

VASP's OUTCAR for ZnF2, relaxed in r2SCAN+D4
  FREE ENERGIE OF THE ION-ELECTRON SYSTEM (eV)
  ---------------------------------------------------
  free  energy   TOTEN  =       -46.06823458 eV
  energy  without entropy=      -46.06823458  energy(sigma->0) =      -46.06823458
  Edisp (eV):   -0.34455
  in kB      -3.78841    -3.78841    -4.06006     0.00000     0.00000     0.00000
  external pressure =       -3.88 kB  Pullay stress =        0.00 kB
 VOLUME and BASIS-vectors are now :
 -----------------------------------------------------------------------------
  energy-cutoff  :      600.00
  volume of cell :       68.96
      direct lattice vectors                 reciprocal lattice vectors
     0.000000000  0.000000000  3.127109049     0.000000000  0.000000000  0.319784179
     4.696087970  0.000000000  0.000000000     0.212943200  0.000000000  0.000000000
     0.000000000  4.696087970  0.000000000     0.000000000  0.212943200  0.000000000
  length of vectors
     3.127109049  4.696087970  4.696087970     0.319784179  0.212943200  0.212943200

VASP's OUTCAR for ZnF2, relaxed in r2SCAN+rVV10
  FREE ENERGIE OF THE ION-ELECTRON SYSTEM (eV)
  ---------------------------------------------------
  free  energy   TOTEN  =       -43.88324933 eV
  energy  without entropy=      -43.88324933  energy(sigma->0) =      -43.88324933
  in kB      -2.81788    -2.81788    -2.38899     0.00000     0.00000     0.00000
  external pressure =       -2.67 kB  Pullay stress =        0.00 kB
 VOLUME and BASIS-vectors are now :
 -----------------------------------------------------------------------------
  energy-cutoff  :      600.00
  volume of cell :       68.65
      direct lattice vectors                 reciprocal lattice vectors
     0.000000000  0.000000000  3.125298989     0.000000000  0.000000000  0.319969386
     4.686668444  0.000000000  0.000000000     0.213371185  0.000000000  0.000000000
     0.000000000  4.686668444  0.000000000     0.000000000  0.213371185  0.000000000
  length of vectors
     3.125298989  4.686668444  4.686668444     0.319969386  0.213371185  0.213371185

VASP's OUTCAR for CsCu2F5, relaxed in r2SCAN+D3(BJ)
  FREE ENERGIE OF THE ION-ELECTRON SYSTEM (eV)
  ---------------------------------------------------
  free  energy   TOTEN  =      -326.88314743 eV
  energy  without entropy=     -326.88314743  energy(sigma->0) =     -326.88314743
 Edisp (eV)   -2.14142
  in kB      -5.53614    -5.71133    -5.67018     0.00000     0.00000    -0.10578
  external pressure =       -5.64 kB  Pullay stress =        0.00 kB
 VOLUME and BASIS-vectors are now :
 -----------------------------------------------------------------------------
  energy-cutoff  :      600.00
  volume of cell :      484.73
      direct lattice vectors                 reciprocal lattice vectors
     7.091333567  0.000000000 -0.043148778     0.140891854  0.000000000 -0.020600093
     0.000000000  7.362204448  0.000000000     0.000000000  0.135828882  0.000000000
     1.356322439  0.000000000  9.276403959     0.000655352  0.000000000  0.107704573
  length of vectors
     7.091464840  7.362204448  9.375034985     0.142389881  0.135828882  0.107706567

VASP's OUTCAR for CsCu2F5, relaxed in r2SCAN+D4
  FREE ENERGIE OF THE ION-ELECTRON SYSTEM (eV)
  ---------------------------------------------------
  free  energy   TOTEN  =      -326.33913503 eV
  energy  without entropy=     -326.33913503  energy(sigma->0) =     -326.33913503
  Edisp (eV):   -1.58552
  in kB      -5.72098    -5.85642    -5.57910     0.00000     0.00000    -0.15397
  external pressure =       -5.72 kB  Pullay stress =        0.00 kB
 VOLUME and BASIS-vectors are now :
 -----------------------------------------------------------------------------
  energy-cutoff  :      600.00
  volume of cell :      487.98
      direct lattice vectors                 reciprocal lattice vectors
     7.102130354  0.000000000 -0.057435944     0.140639331  0.000000000 -0.020216218
    -0.000000000  7.362647530 -0.000000000    -0.000000000  0.135820708  0.000000000
     1.339881093  0.000000000  9.321228231     0.000866597  0.000000000  0.107157430
  length of vectors
     7.102362596  7.362647530  9.417036534     0.142084893  0.135820708  0.107160934

VASP's OUTCAR for CsCu2F5, relaxed in r2SCAN+rVV10
  FREE ENERGIE OF THE ION-ELECTRON SYSTEM (eV)
  ---------------------------------------------------
  free  energy   TOTEN  =      -315.38863073 eV
  energy  without entropy=     -315.38863073  energy(sigma->0) =     -315.38863073
  in kB      -4.66412    -6.46119    -5.43164     0.00000     0.00000    -0.20725
  external pressure =       -5.52 kB  Pullay stress =        0.00 kB
 VOLUME and BASIS-vectors are now :
 -----------------------------------------------------------------------------
  energy-cutoff  :      600.00
  volume of cell :      478.61
      direct lattice vectors                 reciprocal lattice vectors
     7.062000083  0.000000000  0.042615746     0.141728577 -0.000000000 -0.020819123
     0.000000000  7.374559629 -0.000000000     0.000000000  0.135601317  0.000000000
     1.351172868  0.000000000  9.198264696    -0.000656631  0.000000000  0.108812614
  length of vectors
     7.062128664  7.374559629  9.296974859     0.143249522  0.135601317  0.108814595

VASP's OUTCAR for Cu, relaxed in r2SCAN+D3(BJ)
  FREE ENERGIE OF THE ION-ELECTRON SYSTEM (eV)
  ---------------------------------------------------
  free  energy   TOTEN  =       -11.14446149 eV
  energy  without entropy=      -11.14296590  energy(sigma->0) =      -11.14371370
 Edisp (eV)   -0.29137
  in kB     -13.86561   -13.86561   -13.86561     0.00000     0.00000    -0.00000
  external pressure =      -13.87 kB  Pullay stress =        0.00 kB
 VOLUME and BASIS-vectors are now :
 -----------------------------------------------------------------------------
  energy-cutoff  :      600.00
  volume of cell :       11.13
      direct lattice vectors                 reciprocal lattice vectors
     0.000000000  1.771993803  1.771993803    -0.282168030  0.282168030  0.282168030
     1.771993803 -0.000000000  1.771993803     0.282168030 -0.282168030  0.282168030
     1.771993803  1.771993803 -0.000000000     0.282168030  0.282168030 -0.282168030
  length of vectors
     2.505977668  2.505977668  2.505977668     0.488729364  0.488729364  0.488729364

VASP's OUTCAR for Cu, relaxed in r2SCAN+D4
  FREE ENERGIE OF THE ION-ELECTRON SYSTEM (eV)
  ---------------------------------------------------
  free  energy   TOTEN  =       -11.05715427 eV
  energy  without entropy=      -11.05565161  energy(sigma->0) =      -11.05640294
  Edisp (eV):   -0.20130
  in kB     -15.65934   -15.65934   -15.65934    -0.00000     0.00000     0.00000
  external pressure =      -15.66 kB  Pullay stress =        0.00 kB
 VOLUME and BASIS-vectors are now :
 -----------------------------------------------------------------------------
  energy-cutoff  :      600.00
  volume of cell :       11.26
      direct lattice vectors                 reciprocal lattice vectors
     0.000000000  1.779122977  1.779122977    -0.281037346  0.281037346  0.281037346
     1.779122977  0.000000000  1.779122977     0.281037346 -0.281037346  0.281037346
     1.779122977  1.779122977  0.000000000     0.281037346  0.281037346 -0.281037346
  length of vectors
     2.516059844  2.516059844  2.516059844     0.486770962  0.486770962  0.486770962

VASP's OUTCAR for Cu, relaxed in r2SCAN+rVV10
  FREE ENERGIE OF THE ION-ELECTRON SYSTEM (eV)
  ---------------------------------------------------
  free  energy   TOTEN  =       -10.54702623 eV
  energy  without entropy=      -10.54551812  energy(sigma->0) =      -10.54627217
  in kB     -15.58935   -15.58935   -15.58935    -0.00000     0.00000     0.00000
  external pressure =      -15.59 kB  Pullay stress =        0.00 kB
 VOLUME and BASIS-vectors are now :
 -----------------------------------------------------------------------------
  energy-cutoff  :      600.00
  volume of cell :       11.29
      direct lattice vectors                 reciprocal lattice vectors
     0.000000000  1.780353167  1.780353167    -0.280843155  0.280843155  0.280843155
     1.780353167  0.000000000  1.780353167     0.280843155 -0.280843155  0.280843155
     1.780353167  1.780353167 -0.000000000     0.280843155  0.280843155 -0.280843155
  length of vectors
     2.517799595  2.517799595  2.517799595     0.486434613  0.486434613  0.486434613

VASP's OUTCAR for CsZnF3, relaxed in r2SCAN+D3(BJ)
  FREE ENERGIE OF THE ION-ELECTRON SYSTEM (eV)
  ---------------------------------------------------
  free  energy   TOTEN  =      -177.60942212 eV
  energy  without entropy=     -177.60942212  energy(sigma->0) =     -177.60942212
 Edisp (eV)   -1.02445
  in kB      -2.19769    -2.19769    -2.19261     0.00000    -0.00000     0.00000
  external pressure =       -2.20 kB  Pullay stress =        0.00 kB
 VOLUME and BASIS-vectors are now :
 -----------------------------------------------------------------------------
  energy-cutoff  :      600.00
  volume of cell :      244.75
      direct lattice vectors                 reciprocal lattice vectors
    -6.155394020  0.000000000  0.000000000    -0.162459137 -0.093795826  0.089378984
     3.077697010 -5.330727592 -0.000000000    -0.000000000 -0.187591653  0.044689492
     3.077697010  1.776909197  7.458874971     0.000000000 -0.000000000  0.134068476
  length of vectors
     6.155394020  6.155394020  8.262229784     0.207796128  0.192841331  0.134068476

VASP's OUTCAR for CsZnF3, relaxed in r2SCAN+D4
  FREE ENERGIE OF THE ION-ELECTRON SYSTEM (eV)
  ---------------------------------------------------
  free  energy   TOTEN  =      -177.25455794 eV
  energy  without entropy=     -177.25455794  energy(sigma->0) =     -177.25455794
  Edisp (eV):   -0.66572
  in kB      -1.83966    -1.83966    -1.81116     0.00000    -0.00000     0.00000
  external pressure =       -1.83 kB  Pullay stress =        0.00 kB
 VOLUME and BASIS-vectors are now :
 -----------------------------------------------------------------------------
  energy-cutoff  :      600.00
  volume of cell :      245.85
      direct lattice vectors                 reciprocal lattice vectors
    -6.165310458  0.000000000  0.000000000    -0.162197834 -0.093644963  0.089264207
     3.082655229 -5.339315479 -0.000000000    -0.000000000 -0.187289926  0.044632103
     3.082655229  1.779771826  7.468465719     0.000000000 -0.000000000  0.133896310
  length of vectors
     6.165310458  6.165310458  8.273350664     0.207474372  0.192534519  0.133896310

VASP's OUTCAR for CsZnF3, relaxed in r2SCAN+rVV10
  FREE ENERGIE OF THE ION-ELECTRON SYSTEM (eV)
  ---------------------------------------------------
  free  energy   TOTEN  =      -172.04205961 eV
  energy  without entropy=     -172.04205961  energy(sigma->0) =     -172.04205961
  in kB      -2.23318    -2.23318    -1.73624    -0.00000    -0.00000     0.00000
  external pressure =       -2.07 kB  Pullay stress =        0.00 kB
 VOLUME and BASIS-vectors are now :
 -----------------------------------------------------------------------------
  energy-cutoff  :      600.00
  volume of cell :      242.64
      direct lattice vectors                 reciprocal lattice vectors
    -6.136382369 -0.000000000 -0.000000000    -0.162962465 -0.094086423  0.089597414
     3.068191185 -5.314263019 -0.000000000    -0.000000000 -0.188172847  0.044798707
     3.068191185  1.771421006  7.440690930    -0.000000000 -0.000000000  0.134396121
  length of vectors
     6.136382369  6.136382369  8.241092830     0.208414771  0.193432015  0.134396121

VASP's OUTCAR for Cs4Zn3F10, relaxed in r2SCAN+D3(BJ)
  FREE ENERGIE OF THE ION-ELECTRON SYSTEM (eV)
  ---------------------------------------------------
  free  energy   TOTEN  =      -427.07440303 eV
  energy  without entropy=     -427.07440303  energy(sigma->0) =     -427.07440303
 Edisp (eV)   -2.24767
  in kB      -2.54101    -2.57370    -2.64335    -0.00000     0.00000     0.00000
  external pressure =       -2.59 kB  Pullay stress =        0.00 kB
 VOLUME and BASIS-vectors are now :
 -----------------------------------------------------------------------------
  energy-cutoff  :      600.00
  volume of cell :      612.65
      direct lattice vectors                 reciprocal lattice vectors
    -6.168715676  0.000000000  0.000000000    -0.162108298 -0.069131563  0.000000000
    -3.084357838  7.232586384  0.000000000     0.000000000  0.138263126  0.000000000
     0.000000000  0.000000000-13.731585476     0.000000000  0.000000000 -0.072824802
  length of vectors
     6.168715676  7.862796517 13.731585476     0.176233576  0.138263126  0.072824802

VASP's OUTCAR for Cs4Zn3F10, relaxed in r2SCAN+D4
  FREE ENERGIE OF THE ION-ELECTRON SYSTEM (eV)
  ---------------------------------------------------
  free  energy   TOTEN  =      -426.24332552 eV
  energy  without entropy=     -426.24332552  energy(sigma->0) =     -426.24332552
  Edisp (eV):   -1.40614
  in kB      -2.51592    -2.55106    -2.60231     0.00000     0.00000     0.00000
  external pressure =       -2.56 kB  Pullay stress =        0.00 kB
 VOLUME and BASIS-vectors are now :
 -----------------------------------------------------------------------------
  energy-cutoff  :      600.00
  volume of cell :      616.10
      direct lattice vectors                 reciprocal lattice vectors
    -6.179914939  0.000000000  0.000000000    -0.161814525 -0.069012964  0.000000000
    -3.089957470  7.245015571  0.000000000     0.000000000  0.138025928  0.000000000
     0.000000000  0.000000000-13.760382410     0.000000000  0.000000000 -0.072672399
  length of vectors
     6.179914939  7.876426080 13.760382410     0.175916826  0.138025928  0.072672399

VASP's OUTCAR for Cs4Zn3F10, relaxed in r2SCAN+rVV10
  FREE ENERGIE OF THE ION-ELECTRON SYSTEM (eV)
  ---------------------------------------------------
  free  energy   TOTEN  =      -414.35920575 eV
  energy  without entropy=     -414.35920575  energy(sigma->0) =     -414.35920575
  in kB      -2.13683    -2.11600    -2.09907     0.00000     0.00000     0.00000
  external pressure =       -2.12 kB  Pullay stress =        0.00 kB
 VOLUME and BASIS-vectors are now :
 -----------------------------------------------------------------------------
  energy-cutoff  :      600.00
  volume of cell :      606.48
      direct lattice vectors                 reciprocal lattice vectors
    -6.148496883 -0.000000000  0.000000000    -0.162641377 -0.069309170 -0.000000000
    -3.074248442  7.214052621  0.000000000     0.000000000  0.138618340  0.000000000
     0.000000000  0.000000000-13.673036547    -0.000000000  0.000000000 -0.073136644
  length of vectors
     6.148496883  7.841782877 13.673036547     0.176793605  0.138618340  0.073136644
